# A search for the first reaction for S555: Fr5Hg

Its self-consistent runs, the preliminary ones and those for corrections included. Energies and band edges depend on the cutoff and k-points, and different programs and functionals share no zero
| Program | Functional | Cutoff (eV) | Cell | Å³/atom | k-points | Energy (eV) | Pressure (GPa) | Largest force (eV/Å) |
| --- | --- | --- | --- | --- | --- | --- | --- | --- |
| VASP | r2scan+rvv10 (spin) | 500 | Fr2Hg2 | 51.696 | 9 | −222.05722 |  | 0.0359 |
| VASP | r2scan+rvv10 (spin) | 600 | Fr2Hg2 | 48.499 | 13 | −222.12457 | 0.009 | 0.0180 |
| VASP | r2scan+rvv10 (spin) | 500 | Fr2Hg2 | 48.499 | 36 | −222.14881 |  | 0.0487 |
| VASP | r2scan+rvv10 | 500 | Fr2Hg2 | 48.499 | 36 | −222.14882 |  | 0.0493 |
| VASP | r2scan+rvv10 | 600 | Fr2Hg2 | 48.499 | 160 | −222.14703 | 0.008 | 0.0117 |
| VASP | r2scan+rvv10 (spin) | 500 | Fr5Hg6 | 49.144 | 8 | −604.28242 |  | 0.0349 |
| VASP | r2scan+rvv10 | 600 | Fr5Hg6 | 46.005 | 9 | −604.43339 | 0.008 | 0.0056 |
| VASP | r2scan+rvv10 (spin) | 500 | Fr5Hg6 | 46.005 | 18 | −604.28290 |  | 0.0284 |
| VASP | r2scan+rvv10 | 500 | Fr5Hg6 | 46.005 | 18 | −604.28290 |  | 0.0280 |
| VASP | r2scan+rvv10 | 600 | Fr5Hg6 | 46.005 | 33 | −604.29092 | 0.116 | 0.0209 |
| VASP | r2scan+rvv10 (spin) | 500 | Fr15Hg1 | 114.070 | 4 | −976.90122 |  | 0.0145 |
| VASP | r2scan+rvv10 (spin) | 600 | Fr15Hg1 | 103.283 | 4 | −977.01577 | −0.005 | 0.0201 |
| VASP | r2scan+rvv10 (spin) | 600 | Fr15Hg1 | 103.692 | 4 | −977.05297 | 0.003 | 0.0267 |
| VASP | r2scan+rvv10 | 500 | Fr15Hg1 | 103.692 | 6 | −977.13867 |  | 0.0252 |
| VASP | r2scan+rvv10 (spin) | 500 | Fr15Hg1 | 103.692 | 6 | −977.19253 |  | 0.0282 |
| VASP | r2scan+rvv10 (spin) | 600 | Fr15Hg1 | 103.692 | 8 | −977.17676 | 0.003 | 0.0297 |
| VASP | r2scan+rvv10 (spin) | 500 | Fr3Hg4 | 47.810 | 8 | −382.14844 |  | 0.0328 |
| VASP | r2scan+rvv10 | 600 | Fr3Hg4 | 45.212 | 9 | −382.14922 | −0.012 | 0.0159 |
| VASP | r2scan+rvv10 (spin) | 500 | Fr3Hg4 | 45.212 | 21 | −382.12985 |  | 0.0495 |
| VASP | r2scan+rvv10 | 500 | Fr3Hg4 | 45.212 | 21 | −382.12985 |  | 0.0496 |
| VASP | r2scan+rvv10 | 600 | Fr3Hg4 | 45.212 | 40 | −382.14958 | 0.086 | 0.0425 |
| VASP | r2scan+rvv10 (spin) | 500 | Fr12Hg1 | 111.004 | 3 | −791.44458 |  | 0.0209 |
| VASP | r2scan+rvv10 | 600 | Fr12Hg1 | 99.044 | 3 | −791.53409 | 0.007 | 0.0080 |
| VASP | r2scan+rvv10 | 600 | Fr12Hg1 | 99.044 | 7 | −791.51242 | −0.019 | 0.0100 |
| VASP | r2scan+rvv10 (spin) | 500 | Fr8Hg1 | 110.730 | 3 | −544.02886 |  | 0.0257 |
| VASP | r2scan+rvv10 (spin) | 600 | Fr8Hg1 | 96.955 | 6 | −544.09872 | 0.007 | 0.0029 |
| VASP | r2scan+rvv10 | 500 | Fr8Hg1 | 96.955 | 11 | −543.99184 |  | 0.0133 |
| VASP | r2scan+rvv10 (spin) | 500 | Fr8Hg1 | 96.955 | 11 | −544.03030 |  | 0.0153 |
| VASP | r2scan+rvv10 (spin) | 600 | Fr8Hg1 | 96.955 | 15 | −544.02910 | 0.024 | 0.0252 |
| VASP | r2scan+rvv10 (spin) | 600 | Fr8Hg1 | 96.955 | 15 | −544.06703 | −0.014 | 0.0175 |
| VASP | r2scan+rvv10 (spin) | 500 | Fr2Hg4 | 40.159 | 8 | −320.05220 |  | 0.0388 |
| VASP | r2scan+rvv10 | 600 | Fr2Hg4 | 37.866 | 11 | −320.15259 | 0.046 | 0.0025 |
| VASP | r2scan+rvv10 (spin) | 500 | Fr2Hg4 | 37.866 | 24 | −320.11385 |  | 0.0195 |
| VASP | r2scan+rvv10 | 500 | Fr2Hg4 | 37.866 | 24 | −320.11385 |  | 0.0193 |
| VASP | r2scan+rvv10 | 600 | Fr2Hg4 | 37.866 | 51 | −320.16029 | 0.068 | 0.0199 |
| VASP | r2scan+rvv10 (spin) | 500 | Fr6Hg1 | 102.794 | 4 | −420.64041 |  | 0.0206 |
| VASP | r2scan+rvv10 | 600 | Fr6Hg1 | 91.585 | 4 | −420.63710 | −0.001 | 0.0060 |
| VASP | r2scan+rvv10 | 600 | Fr6Hg1 | 91.585 | 18 | −420.56756 | −0.002 | 0.0065 |
| VASP | r2scan+rvv10 (spin) | 500 | Fr4Hg4 | 49.991 | 10 | −444.20758 |  | 0.1300 |
| VASP | r2scan+rvv10 | 600 | Fr4Hg4 | 47.710 | 14 | −444.27914 | 0.031 | 0.0191 |
| VASP | r2scan+rvv10 (spin) | 500 | Fr4Hg4 | 47.710 | 37 | −444.25839 |  | 0.0260 |
| VASP | r2scan+rvv10 | 500 | Fr4Hg4 | 47.710 | 37 | −444.25839 |  | 0.0268 |
| VASP | r2scan+rvv10 | 600 | Fr4Hg4 | 47.710 | 76 | −444.28886 | 0.039 | 0.0253 |
| VASP | r2scan+rvv10 (spin) | 500 | Fr4Hg6 | 43.491 | 8 | −542.12706 |  | 0.0375 |
| VASP | r2scan+rvv10 | 600 | Fr4Hg6 | 40.584 | 8 | −542.30122 | −0.005 | 0.0132 |
| VASP | r2scan+rvv10 | 600 | Fr4Hg6 | 40.957 | 10 | −542.19500 | −0.007 | 0.0071 |
| VASP | r2scan+rvv10 | 600 | Fr4Hg6 | 40.888 | 10 | −542.19518 | 0.007 | 0.0099 |
| VASP | r2scan+rvv10 (spin) | 500 | Fr4Hg6 | 40.888 | 18 | −542.08200 |  | 0.0376 |
| VASP | r2scan+rvv10 | 500 | Fr4Hg6 | 40.888 | 18 | −542.08200 |  | 0.0420 |
| VASP | r2scan+rvv10 | 600 | Fr4Hg6 | 40.888 | 34 | −542.12988 | 0.152 | 0.0350 |
| VASP | r2scan+rvv10 (spin) | 500 | Fr7Hg1 | 99.081 | 4 | −482.02816 |  | 0.0608 |
| VASP | r2scan+rvv10 (spin) | 600 | Fr7Hg1 | 92.888 | 4 | −482.12800 | 0.025 | 0.0172 |
| VASP | r2scan+rvv10 (spin) | 600 | Fr7Hg1 | 92.950 | 4 | −482.12788 | 0.025 | 0.0182 |
| VASP | r2scan+rvv10 | 500 | Fr7Hg1 | 92.950 | 8 | −482.11559 |  | 0.0265 |
| VASP | r2scan+rvv10 (spin) | 500 | Fr7Hg1 | 92.950 | 8 | −482.12687 |  | 0.0216 |
| VASP | r2scan+rvv10 (spin) | 600 | Fr7Hg1 | 92.950 | 12 | −482.13137 | 0.046 | 0.0231 |
| VASP | r2scan+rvv10 (spin) | 500 | Fr5Hg4 | 59.162 | 6 | −505.90488 |  | 0.1305 |
| VASP | r2scan+rvv10 | 600 | Fr5Hg4 | 52.276 | 9 | −506.11732 | 0.002 | 0.0236 |
| VASP | r2scan+rvv10 | 600 | Fr5Hg4 | 52.304 | 9 | −506.11770 | −0.001 | 0.0070 |
| VASP | r2scan+rvv10 (spin) | 500 | Fr5Hg4 | 52.304 | 18 | −506.11391 |  | 0.0322 |
| VASP | r2scan+rvv10 | 500 | Fr5Hg4 | 52.304 | 18 | −506.11391 |  | 0.0320 |
| VASP | r2scan+rvv10 | 600 | Fr5Hg4 | 52.304 | 36 | −506.13261 | 0.030 | 0.0203 |
| VASP | r2scan+rvv10 (spin) | 500 | Fr3Hg2 | 59.649 | 8 | −283.93413 |  | 0.1999 |
| VASP | r2scan+rvv10 | 600 | Fr3Hg2 | 54.178 | 11 | −284.00523 | −0.010 | 0.0056 |
| VASP | r2scan+rvv10 (spin) | 500 | Fr3Hg2 | 54.178 | 24 | −284.00164 |  | 0.0237 |
| VASP | r2scan+rvv10 | 500 | Fr3Hg2 | 54.178 | 24 | −284.00162 |  | 0.0242 |
| VASP | r2scan+rvv10 | 600 | Fr3Hg2 | 54.178 | 38 | −284.02448 | −0.010 | 0.0114 |
| VASP | r2scan+rvv10 (spin) | 500 | Hg10Fr12 | 56.712 | 4 | −1233.90533 |  | 0.1238 |
| VASP | r2scan+rvv10 | 600 | Hg10Fr12 | 51.625 | 6 | −1234.34666 | −0.011 | 0.0134 |
| VASP | r2scan+rvv10 (spin) | 500 | Hg10Fr12 | 51.625 | 12 | −1234.23675 |  | 0.0392 |
| VASP | r2scan+rvv10 | 500 | Hg10Fr12 | 51.625 | 12 | −1234.23675 |  | 0.0398 |
| VASP | r2scan+rvv10 | 600 | Hg10Fr12 | 51.625 | 12 | −1234.28630 | 0.009 | 0.0485 |
| VASP | r2scan+rvv10 (spin) | 500 | Fr4Hg2 | 72.724 | 10 | −345.94769 |  | 0.1156 |
| VASP | r2scan+rvv10 | 600 | Fr4Hg2 | 64.646 | 13 | −346.12334 | 0.015 | 0.0140 |
| VASP | r2scan+rvv10 | 600 | Fr4Hg2 | 64.510 | 13 | −346.12353 | 0.007 | 0.0133 |
| VASP | r2scan+rvv10 (spin) | 500 | Fr4Hg2 | 64.510 | 37 | −346.05691 |  | 0.0256 |
| VASP | r2scan+rvv10 | 500 | Fr4Hg2 | 64.510 | 37 | −346.05540 |  | 0.0254 |
| VASP | r2scan+rvv10 | 600 | Fr4Hg2 | 64.510 | 74 | −346.07453 | 0.051 | 0.0136 |
| VASP | r2scan+rvv10 (spin) | 500 | Fr2N4 | 27.881 | 12 | −160.22136 |  | 6.7745 |
| VASP | r2scan+rvv10 (spin) | 600 | Fr2N4 | 26.507 | 22 | −161.08161 | −0.009 | 0.0395 |
| VASP | r2scan+rvv10 (spin) | 600 | Fr2N4 | 26.453 | 22 | −161.08134 | 0.024 | 0.0230 |
| VASP | r2scan+rvv10 (spin) | 600 | Fr2N4 | 26.726 | 22 | −161.08146 | −0.027 | 0.0256 |
| VASP | r2scan+rvv10 | 500 | Fr2N4 | 26.726 | 54 | −161.04961 |  | 0.0569 |
| VASP | r2scan+rvv10 (spin) | 500 | Fr2N4 | 26.726 | 54 | −161.04452 |  | 0.1051 |
| VASP | r2scan+rvv10 (spin) | 600 | Fr2N4 | 26.726 | 86 | −161.06870 | −0.286 | 0.0661 |
| VASP | r2scan+rvv10 (spin) | 600 | Fr2N4 | 26.726 | 86 | −161.06870 | −0.286 | 0.0663 |
| VASP | r2scan+rvv10 (spin) | 500 | Fr8N12 | 28.079 | 3 | −606.15981 |  | 0.8182 |
| VASP | r2scan+rvv10 (spin) | 600 | Fr8N12 | 26.911 | 4 | −606.34192 | −0.023 | 0.0058 |
| VASP | r2scan+rvv10 | 500 | Fr8N12 | 26.911 | 8 | −605.08327 |  | 0.9773 |
| VASP | r2scan+rvv10 (spin) | 500 | Fr8N12 | 26.911 | 8 | −606.27631 |  | 0.0670 |
| VASP | r2scan+rvv10 (spin) | 500 | Fr8N12 | 26.911 | 13 | −606.37185 |  | 0.1834 |
| VASP | r2scan+rvv10 (spin) | 500 | Fr8N12 | 26.911 | 13 | −606.34262 |  | 0.2030 |
| VASP | r2scan+rvv10 | 600 | Fr8N12 | 26.880 | 4 | −605.25524 | −0.010 | 0.0248 |
| VASP | r2scan+rvv10 (spin) | 600 | Fr8N12 | 27.053 | 6 | −606.62906 | 0.016 | 0.0173 |
| VASP | r2scan+rvv10 (spin) | 600 | Fr8N12 | 27.053 | 12 | −606.62841 | −0.039 | 0.0175 |
| VASP | r2scan+rvv10 (spin) | 600 | Fr8N12 | 27.053 | 19 | −606.62853 | −0.036 | 0.0171 |
| VASP | r2scan+rvv10 (spin) | 600 | Fr8N12 | 26.911 | 10 | −606.32850 | −0.031 | 0.0046 |
| VASP | r2scan+rvv10 (spin) | 500 | Fr2N6 | 23.207 | 6 | −179.24848 |  | 2.1694 |
| VASP | r2scan+rvv10 | 600 | Fr2N6 | 22.359 | 5 | −179.40993 | −0.030 | 0.0106 |
| VASP | r2scan+rvv10 | 600 | Fr2N6 | 22.359 | 18 | −179.41493 | −0.146 | 0.0077 |
| VASP | r2scan+rvv10 (spin) | 500 | Fr4Hg2 | 80.019 | 7 | −345.79209 |  | 0.1066 |
| VASP | r2scan+rvv10 (spin) | 600 | Fr4Hg2 | 70.118 | 9 | −345.82592 | −0.013 | 0.0123 |
| VASP | r2scan+rvv10 (spin) | 600 | Fr4Hg2 | 69.569 | 9 | −345.82698 | −0.003 | 0.0120 |
| VASP | r2scan+rvv10 (spin) | 500 | Fr4Hg2 | 69.569 | 20 | −345.82169 |  | 0.0683 |
| VASP | r2scan+rvv10 | 500 | Fr4Hg2 | 69.569 | 20 | −345.81409 |  | 0.0553 |
| VASP | r2scan+rvv10 (spin) | 600 | Fr4Hg2 | 69.569 | 39 | −345.84952 | 0.019 | 0.0662 |
| VASP | r2scan+rvv10 (spin) | 500 | Fr2N2 | 48.105 | 18 | −142.24658 |  | 1.7406 |
| VASP | r2scan+rvv10 (spin) | 600 | Fr2N2 | 45.014 | 31 | −142.29842 | 0.019 | 0.0065 |
| VASP | r2scan+rvv10 | 500 | Fr2N2 | 45.014 | 82 | −142.24715 |  | 0.8759 |
| VASP | r2scan+rvv10 (spin) | 500 | Fr2N2 | 45.014 | 82 | −142.28998 |  | 0.1806 |
| VASP | r2scan+rvv10 (spin) | 500 | Fr4N4 | 45.014 | 44 | −284.64603 |  | 0.0717 |
| VASP | r2scan+rvv10 (spin) | 500 | Fr2N2 | 45.014 | 86 | −142.29418 |  | 0.1905 |
| VASP | r2scan+rvv10 (spin) | 500 | Fr4N4 | 45.014 | 42 | −284.61753 |  | 0.1208 |
| VASP | r2scan+rvv10 (spin) | 500 | Fr4N4 | 45.014 | 43 | −284.64989 |  | 0.0823 |
| VASP | r2scan+rvv10 (spin) | 500 | Fr2N2 | 45.014 | 85 | −142.29430 |  | 0.1634 |
| VASP | r2scan+rvv10 (spin) | 500 | Fr4N4 | 45.014 | 43 | −284.64543 |  | 0.0818 |
| VASP | r2scan+rvv10 (spin) | 500 | Fr2N2 | 45.014 | 85 | −142.29524 |  | 0.1592 |
| VASP | r2scan+rvv10 | 600 | Fr2N2 | 43.266 | 31 | −142.27604 | −0.008 | 0.0393 |
| VASP | r2scan+rvv10 | 600 | Fr2N2 | 43.266 | 362 | −142.27056 | −0.001 | 0.0503 |
| VASP | r2scan+rvv10 (spin) | 500 | Fr2N2 | 43.266 | 85 | −142.28806 |  | 0.3925 |
| VASP | r2scan+rvv10 (spin) | 500 | Fr4N4 | 43.266 | 43 | −284.67685 |  | 0.7288 |
| VASP | r2scan+rvv10 (spin) | 500 | Fr2N2 | 43.266 | 85 | −142.28525 |  | 0.5654 |
| VASP | r2scan+rvv10 (spin) | 500 | Fr4N4 | 43.266 | 44 | −284.59577 |  | 0.7434 |
| VASP | r2scan+rvv10 (spin) | 500 | Fr2N2 | 43.266 | 86 | −142.28679 |  | 0.4135 |
| VASP | r2scan+rvv10 (spin) | 500 | Fr1N2 | 28.144 | 12 | −80.44138 |  | 2.7870 |
| VASP | r2scan+rvv10 (spin) | 600 | Fr1N2 | 26.863 | 18 | −80.53136 | 0.014 | 0.0005 |
| VASP | r2scan+rvv10 (spin) | 600 | Fr1N2 | 26.928 | 18 | −80.53140 | −0.030 | 0.0004 |
| VASP | r2scan+rvv10 | 500 | Fr1N2 | 26.863 | 40 | −80.51114 |  | 0.0220 |
| VASP | r2scan+rvv10 (spin) | 500 | Fr1N2 | 26.863 | 40 | −80.51291 |  | 0.1379 |
| VASP | r2scan+rvv10 (spin) | 600 | Fr1N2 | 26.863 | 163 | −80.52237 | 0.088 | 0.0260 |
